# Molecular dynamics: survival, melting and thermal motion: YbTi6CoSbAuF36, polymorph F2

The nominal charges in YbTi6CoSbAuF36 are Yb +3, Ti +4, Co +3, Sb +3, Au +3 and F -1.

Heating polymorph F2 (ordering F2-1, which with any orderings that it stands in for has 100% of the weight at 300 K) at 20 K/ps and zero pressure in the learned potential (276 atoms, classical nuclei, and no surface, so a crystal superheats); ± is the standard error over runs, or half the step between readings if larger
run   mean order stays under 0.25 (K)  all atoms flow (K)  run ended (K)
1     1320                             1360                1600, flowing
2     1200                             1320                1560, flowing
3     1200                             1320                1600, flowing
mean  1240 ± 40                        1333 ± 20

The melt less the crystal, both at 1000 K; ± is from five blocks of 8 ps in all, doubled for their correlation, and leaves out slower swings of the melt, which may not have settled in so short a run; a separate melt at 960 K took 26.3 Å³ per atom, against 22.2 in a shorter run
enthalpy (meV/atom)         53 ± 5
change of volume (Å³/atom)  5.27 ± 0.28

A slab of the crystal beside its melt, which began as a third of the box, 40 ps at each temperature after 4 ps of settling; the rise is between the run's first and last 6 ps, so it misses what melted sooner and can be small where the slab has gone; ± is from the enthalpy's scatter, allowing for its correlation; only growth shows that a run is below the melting point, since a slab can stand this long above it
T (K)  enthalpy's rise (% of the melt's excess enthalpy)  slab's atoms still in place, steadiest element (%)  melt on the lattice (%)
810    -11 ± 6                                            92                                                  5 to 7
910    24 ± 7                                             67                                                  8 to 8
1010   30 ± 9                                             33                                                  4 to 5
1110   49 ± 12                                            3                                                   6 to 5
1210   34 ± 8                                             1                                                   4 to 3
1310   69 ± 9                                             0                                                   8 to 4

Fixed temperatures, 50 ps each; ± is from five blocks; the enthalpy is from the crystal at rest; order is 1 at rest, and falls to 0 in a liquid but also where whole layers slide or groups turn; moves are over the last 40 ps, after settling; relaxed is the last frame at 0 K against the start
T set (K)  found (K)  enthalpy (meV/atom)  V (Å³/atom)     mean order  elements' order  atoms beyond 2 Å, 6 Å (%)  relaxed (meV/atom)
300        303        79.1 ± 0.3           14.922 ± 0.054  0.93        0.92 to 0.99     0, 0                       0.0
425        413        108.5 ± 0.9          15.140 ± 0.034  0.91        0.89 to 0.99     0, 0                       0.0
550        563        149.4 ± 1.8          15.213 ± 0.039  0.84        0.80 to 0.99     0, 0                       1.5
700        701        187.8 ± 1.4          15.402 ± 0.024  0.77        0.73 to 0.98     0, 0                       0.6
825        835        226.0 ± 1.3          15.444 ± 0.086  0.74        0.69 to 0.98     4, 0                       5.2

Straight lines through the runs set at 300, 425, 550 and 700 K, against the temperatures found
volume expansion (10⁻⁶/K)  73 ± 12
heat capacity (k/atom)     3.17 ± 0.04

In polymorph F2 the volume had not settled at fixed temperature: over the 20 ps in which it was averaged, it drifted by +3.5% at 825 K. So that run's volume and enthalpy aren't equilibrium values, which the ± doesn't cover. The crystal's shorter run for comparison with its melt may be unsettled too, which the ± of the changes in enthalpy and volume on melting don't cover.

Motion with no defects put in: the thermal factor B at 300 K, which is 8π² times an atom's variance along one direction, among those that kept to one site; and the moves from start to end of 40 ps at 825 K; D is an upper limit where under two atoms went 6 Å
element  B (Å²)       atoms in B  atoms beyond 2 Å  beyond 6 Å  D (cm²/s)
F        2.14 ± 0.05  216         11 of 216         0           at most 1.77e-7 ± 3.65e-8
Ti       1.05 ± 0.02  36          0 of 36           0           not resolved
Co       0.94 ± 0.03  6           0 of 6            0           not resolved
Sb       1.17 ± 0.04  6           0 of 6            0           not resolved
Yb       1.07 ± 0.04  6           0 of 6            0           not resolved
Au       1.14 ± 0.06  6           1 of 6            0           not resolved

Configurations for which the potential warned that its answers are less reliable, which the errors here leave out
in                              share (%)
the heating                     15
the runs beside the melt        6
the runs at fixed temperatures  11

Wall time and hardware
Molecular dynamics (heating, beside the melt, fixed temperatures, with vacancies, the melt) in the learned potential, 276 to 828 atoms, 850876 configurations: 1349 s on one NVIDIA H100


